# Phonons of RbF in DFT: CsRbAgBrF2

Calculated with VASP (r²SCAN+rVV10) and phonopy.

## The displacements

| Run | Atom | Displacement (Å) | Energy above the undisplaced cell (meV) | Restoring force over displacement (eV/Å²) | Electronic steps |
| --- | --- | --- | --- | --- | --- |
| 1 | F 1 | 0.0107 0.0053 0.0160 | 0.80 | 2.393 | 11 |
| 2 | Rb 21 | 0.0107 0.0053 0.0160 | 0.88 | 2.805 | 12 |
| 3 | F 1 | −0.0107 −0.0053 −0.0160 | 0.80 | 2.398 | 12 |
| 4 | Rb 21 | −0.0107 −0.0053 −0.0160 | 0.89 | 2.803 | 11 |

## The run that the report quotes

```
DAV:   5    -0.489834441036E+03   -0.54897E-02   -0.40072E-02   624   0.469E-01    0.114E+01
DAV:   6    -0.489832317323E+03    0.21237E-02   -0.42476E-03   584   0.197E-01    0.770E+00
DAV:   7    -0.489831405398E+03    0.91192E-03   -0.39415E-03   680   0.120E-01    0.204E+00
DAV:   8    -0.489831371307E+03    0.34091E-04   -0.22477E-04   624   0.461E-02    0.117E+00
DAV:   9    -0.489831346313E+03    0.24994E-04   -0.18979E-04   608   0.260E-02    0.135E-01
DAV:  10    -0.489831349516E+03   -0.32030E-05   -0.53533E-06   360   0.101E-02    0.828E-02
DAV:  11    -0.489831349845E+03   -0.32894E-06   -0.13686E-06   312   0.686E-03
   1 F= -.48983135E+03 E0= -.48983135E+03  d E =-.192194E-21
```

```
  FREE ENERGIE OF THE ION-ELECTRON SYSTEM (eV)
  ---------------------------------------------------
  free  energy   TOTEN  =      -489.83134984 eV

  energy  without entropy=     -489.83134984  energy(sigma->0) =     -489.83134984
 POSITION                                       TOTAL-FORCE (eV/Angst)
 -----------------------------------------------------------------------------------
     -2.79770      5.59540     11.19079         0.002006      0.001925      0.002848
     -2.79770      8.39309     13.98849         0.000812     -0.001968      0.000587
     -2.79770      5.59540     -0.00000         0.000839     -0.001939      0.000564
     -2.79770      8.39309      2.79770         0.001999      0.001871      0.002866
      2.79770      2.79770      8.39309        -0.007841     -0.001039     -0.002738
     -2.79770      2.79770      2.79770        -0.001661      0.000526      0.000285
      0.00000      5.59540     13.98849        -0.001946     -0.000864     -0.012075
     -5.59540      5.59540      8.39309        -0.002065     -0.003919     -0.003210
      0.00000      5.59540      2.79770        -0.000020      0.002291      0.000460
     -0.00000      8.39309      5.59540        -0.001982     -0.003933     -0.003179
     -5.59540      8.39309      0.00000        -0.002073     -0.001005     -0.010775
      0.00000      2.79770      5.59540         0.001190      0.000478      0.001181
     -2.79770      2.79770      8.39309        -0.007370     -0.001078     -0.002842
     -5.59540     11.19079      8.39309         0.001122      0.000483      0.001171
     -2.79770     11.19079     11.19079        -0.001647      0.000446      0.000310
     -5.59540      5.59540      2.79770         0.000074     -0.000554      0.001433
     -5.59540      8.39309      5.59540         0.001193     -0.000628     -0.000067
     -2.79770      5.59540      5.59540        -0.000488      0.000632     -0.000954
     -2.79770      8.39309      8.39309        -0.000426      0.000610     -0.000974
      0.00000      5.59540      8.39309         0.001152     -0.000681     -0.000038
      5.58471      2.79235      8.37706         0.029857      0.014921      0.045030
     -0.00000      2.79770      2.79770         0.000976     -0.005539     -0.004275
      0.00000      5.59540      5.59540        -0.000388     -0.000521      0.000297
      0.00000      8.39309      8.39309         0.000967      0.003913     -0.000717
     -5.59540      8.39309      2.79770        -0.000249     -0.000168     -0.002269
      0.00000      2.79770      8.39309        -0.002628      0.000068      0.000373
     -8.39309     11.19079      8.39309        -0.006440      0.000152     -0.006102
      2.79770      2.79770      5.59540        -0.006688      0.000191     -0.006060
      2.79770      5.59540      8.39309         0.000043      0.002655      0.001725
     -2.79770      5.59540      2.79770         0.000033     -0.000260     -0.000943
     -2.79770      8.39309      5.59540        -0.003183     -0.003826      0.001902
     -2.79770     11.19079      8.39309         0.003426      0.000280      0.000297
     -5.59540     11.19079     11.19079         0.000931     -0.005617     -0.004272
     -8.39309      8.39309      5.59540        -0.000091      0.002750      0.001739
     -5.59540      8.39309      8.39309        -0.000356     -0.000645      0.000224
     -2.79770      5.59540      8.39309        -0.003094     -0.003969      0.001813
     -2.79770      8.39309     11.19079         0.000065     -0.000326     -0.001027
     -0.00000      5.59540     11.19079        -0.000422     -0.000017     -0.002425
     -5.59540      5.59540      5.59540         0.000976      0.003931     -0.000758
     -2.79770      2.79770      5.59540         0.003398      0.000372      0.000597
 -----------------------------------------------------------------------------------
    total drift:                               -0.000615      0.000011      0.000246
```

## Frequencies at the wave vectors that the supercell holds, in THz

(−0.000, 0.500, 0.500): 1.46 1.46 3.11 5.15 5.15 5.56

(−0.200, 0.100, −0.300): 1.50 1.84 3.24 5.11 5.22 6.75

(−0.100, −0.450, −0.150): 1.99 2.26 3.35 5.14 5.19 7.40

(−0.200, −0.400, 0.200): 2.17 2.45 3.05 5.23 5.34 6.09

(0.500, 0.250, −0.250): 2.48 2.48 2.74 5.35 5.35 5.81

Further known sources of error: the phonons' missing dipole–dipole term.
